# A pull to the peak of the stress for S2: Co12PbO19

Its self-consistent runs, the preliminary ones and those for corrections included. Energies and band edges depend on the program, functional, cutoff and k-points. A gap that is reported also takes in k-points off these meshes. Identical rows are listed once. This build of our DFT code has its own zero of energy, so its totals and levels can't be compared with an earlier build's, and its gaps can differ too
| Program | Functional | Cutoff (eV) | Cell | Å³/atom | k-points | Energy (eV) | Band edges on its mesh (eV) | Pressure (GPa) | Largest force (eV/Å) |
| --- | --- | --- | --- | --- | --- | --- | --- | --- | --- |
| Our DFT code | r2scan+rvv10 (spin) | 500 | Pb1Co12O19 | 9.512 | 7 | −248.56090 |  | −0.528 | 0.0924 |
| Our DFT code | r2scan+rvv10 (spin) | 500 | Pb1Co12O19 | 9.500 | 28 | −248.56835 |  | −0.004 | 0.0014 |
| Our DFT code | r2scan+rvv10 (spin) | 500 | Pb1Co12O19 | 9.500 | 44 | −248.56678 |  | 0.001 | 0.0184 |
| Our DFT code | r2scan+rvv10 (spin) | 500 | Pb1Co12O19 | 9.541 | 62 | −248.58059 |  | −1.097 | 0.0014 |
| Our DFT code | r2scan+rvv10 (spin) | 500 | Pb1Co12O19 | 9.637 | 62 | −248.54463 |  | −2.956 | 0.0005 |
| Our DFT code | r2scan+rvv10 (spin) | 500 | Pb1Co12O19 | 9.637 | 62 | −248.55798 |  | −2.672 | 0.0015 |
| Our DFT code | r2scan+rvv10 (spin) | 500 | Pb1Co12O19 | 9.540 | 62 | −248.56760 |  | −1.249 | 0.0004 |
| Our DFT code | r2scan+rvv10 (spin) | 500 | Pb1Co12O19 | 9.517 | 62 | −248.58303 |  | −0.539 | 0.0007 |
| Our DFT code | r2scan+rvv10 (spin) | 500 | Pb1Co12O19 | 9.524 | 62 | −248.58355 |  | −0.701 | 0.0010 |
| Our DFT code | r2scan+rvv10 (spin) | 500 | Pb1Co12O19 | 9.589 | 62 | −248.26444 |  | −2.614 | 0.0018 |
| Our DFT code | r2scan+rvv10 (spin) | 500 | Pb1Co12O19 | 9.599 | 62 | −248.27309 |  | −2.942 | 0.0014 |
| Our DFT code | r2scan+rvv10 (spin) | 500 | Pb1Co12O19 | 9.683 | 62 | −247.32696 |  | −5.329 | 0.0030 |
| Our DFT code | r2scan+rvv10 (spin) | 500 | Pb1Co12O19 | 9.699 | 62 | −247.32768 |  | −5.627 | 0.0097 |
| Our DFT code | r2scan+rvv10 (spin) | 500 | Pb1Co12O19 | 9.783 | 62 | −245.90136 | −4.9778 −4.9099 | −7.258 | 0.0088 |
| Our DFT code | r2scan+rvv10 (spin) | 500 | Pb1Co12O19 | 9.811 | 62 | −245.90382 | −4.9871 −4.9145 | −7.713 | 0.0024 |
| Our DFT code | r2scan+rvv10 (spin) | 500 | Pb1Co12O19 | 9.907 | 62 | −244.15600 | −5.0054 −4.9269 | −8.863 | 0.0099 |
| Our DFT code | r2scan+rvv10 (spin) | 500 | Pb1Co12O19 | 9.923 | 62 | −244.15732 | −5.0068 −4.9239 | −9.072 | 0.0053 |
| Our DFT code | r2scan+rvv10 (spin) | 500 | Pb1Co12O19 | 10.020 | 62 | −242.69115 |  | −8.594 | 0.0085 |
| Our DFT code | r2scan+rvv10 (spin) | 500 | Pb1Co12O19 | 9.958 | 62 | −242.70330 |  | −7.878 | 0.0067 |
| Our DFT code | r2scan+rvv10 (spin) | 500 | Pb1Co12O19 | 9.869 | 62 | −245.06257 | −4.9935 −4.9106 | −8.514 | 0.0069 |
| Our DFT code | r2scan+rvv10 (spin) | 500 | Pb1Co12O19 | 9.943 | 62 | −243.21972 | −5.0787 −4.9250 | −8.620 | 0.0053 |
| Our DFT code | r2scan+rvv10 (spin) | 500 | Pb1Co12O19 | 9.988 | 32 | −243.15445 | −5.0054 −4.9267 | −9.327 | 0.0040 |
| Our DFT code | r2scan+rvv10 (spin) | 500 | Pb1Co12O19 | 9.988 | 62 | −243.15445 | −5.0057 −4.9268 | −9.327 | 0.0040 |
| Our DFT code | r2scan+rvv10 (spin) | 500 | Pb1Co12O19 | 9.960 | 62 | −243.16264 | −5.0046 −4.9195 | −8.971 | 0.0033 |
| Our DFT code | r2scan+rvv10 (spin) | 500 | Pb1Co12O19 | 9.917 | 62 | −243.16765 | −5.0035 −4.9127 | −8.410 | 0.0073 |
| Our DFT code | r2scan+rvv10 (spin) | 500 | Pb1Co12O19 | 9.896 | 62 | −244.61720 | −4.9999 −4.9165 | −8.823 | 0.0030 |
| Our DFT code | r2scan+rvv10 (spin) | 500 | Pb1Co12O19 | 9.920 | 62 | −243.68152 | −5.0136 −4.9373 | −8.905 | 0.0044 |
| Our DFT code | r2scan+rvv10 (spin) | 500 | Pb1Co12O19 | 9.955 | 62 | −243.68470 | −5.0169 −4.9406 | −9.356 | 0.0043 |
